# A search for the whole electrode reaction for S7: SrSn3PbTe9

Its self-consistent runs, the preliminary ones and those for corrections included. Energies and band edges depend on the cutoff and k-points, and different programs and functionals share no zero
| Program | Functional | Cutoff (eV) | Cell | Å³/atom | k-points | Energy (eV) | Pressure (GPa) | Largest force (eV/Å) |
| --- | --- | --- | --- | --- | --- | --- | --- | --- |
| VASP | r2scan+rvv10 (spin) | 500 | Sn5Te7 | 32.550 | 5 | −301.05862 |  | 0.2326 |
| VASP | r2scan+rvv10 | 600 | Sn5Te7 | 31.373 | 5 | −301.19596 | 0.076 | 0.0212 |
| VASP | r2scan+rvv10 | 600 | Sn5Te7 | 31.373 | 16 | −301.09207 | 0.128 | 0.0827 |
| VASP | r2scan+rvv10 | 600 | Sn5Te7 | 31.373 | 24 | −301.08812 | 0.172 | 0.0867 |
| VASP | r2scan+rvv10 | 600 | Sn5Te7 | 32.011 | 24 | −301.17695 | −0.008 | 0.0030 |
| VASP | r2scan+rvv10 (spin) | 500 | Sr1Te1 | 37.792 | 8 | −48.85987 |  | 0.0000 |
| VASP | r2scan+rvv10 | 600 | Sr1Te1 | 37.225 | 8 | −48.86227 | −0.003 | 0.0000 |
| VASP | r2scan+rvv10 | 600 | Sr1Te1 | 37.225 | 20 | −48.87360 | −0.071 | 0.0000 |
| VASP | r2scan+rvv10 (spin) | 500 | Sn1Te5Pb4 | 34.786 | 4 | −377.39932 |  | 0.1101 |
| VASP | r2scan+rvv10 | 600 | Sn1Te5Pb4 | 33.585 | 4 | −377.48116 | −0.010 | 0.0070 |
| VASP | r2scan+rvv10 | 600 | Sn1Te5Pb4 | 33.585 | 14 | −377.29503 | 0.330 | 0.0281 |
| VASP | r2scan+rvv10 (spin) | 500 | Te1Pb1 | 34.995 | 8 | −81.78217 |  | 0.0000 |
| VASP | r2scan+rvv10 | 600 | Te1Pb1 | 34.299 | 8 | −81.78840 | 0.060 | 0.0000 |
| VASP | r2scan+rvv10 | 600 | Te1Pb1 | 34.299 | 20 | −81.79851 | 0.003 | 0.0000 |
| VASP | r2scan+rvv10 (spin) | 500 | Sn3Te4 | 33.362 | 5 | −175.69430 |  | 0.2524 |
| VASP | r2scan+rvv10 | 600 | Sn3Te4 | 31.983 | 8 | −175.70281 | −0.030 | 0.0099 |
| VASP | r2scan+rvv10 | 600 | Sn3Te4 | 31.983 | 30 | −175.67772 | 0.106 | 0.1061 |
| VASP | r2scan+rvv10 (spin) | 500 | Li30Pb8 | 19.322 | 3 | −579.78256 |  | 0.0607 |
| VASP | r2scan+rvv10 | 600 | Li30Pb8 | 19.120 | 4 | −580.10909 | 0.016 | 0.0137 |
| VASP | r2scan+rvv10 | 600 | Li30Pb8 | 19.120 | 8 | −580.08056 | −0.078 | 0.0127 |
| VASP | r2scan+rvv10 (spin) | 500 | Li30Sn8 | 18.597 | 3 | −331.44025 |  | 0.0496 |
| VASP | r2scan+rvv10 | 600 | Li30Sn8 | 18.611 | 4 | −331.71200 | 0.066 | 0.0054 |
| VASP | r2scan+rvv10 | 600 | Li30Sn8 | 18.611 | 8 | −331.67468 | −0.028 | 0.0121 |
| VASP | r2scan+rvv10 (spin) | 500 | Li2Te1 | 23.031 | 8 | −36.88849 |  | 0.0000 |
| VASP | r2scan+rvv10 | 600 | Li2Te1 | 22.937 | 8 | −36.89956 | 0.004 | 0.0000 |
| VASP | r2scan+rvv10 | 600 | Li2Te1 | 22.937 | 20 | −36.91311 | −0.192 | 0.0000 |
| VASP | r2scan+rvv10 (spin) | 500 | Li7Pb2 | 18.261 | 7 | −142.82864 |  | 0.0860 |
| VASP | r2scan+rvv10 | 600 | Li7Pb2 | 18.222 | 12 | −143.01987 | 0.019 | 0.0058 |
| VASP | r2scan+rvv10 | 600 | Li7Pb2 | 18.222 | 44 | −142.94911 | −0.068 | 0.0198 |
| VASP | r2scan+rvv10 (spin) | 500 | Li4Sn1 | 17.809 | 13 | −42.44483 |  | 0.0287 |
| VASP | r2scan+rvv10 (spin) | 600 | Li4Sn1 | 17.816 | 16 | −42.48800 | −0.004 | 0.0105 |
| VASP | r2scan+rvv10 | 500 | Li4Sn1 | 17.816 | 40 | −42.46707 |  | 0.0624 |
| VASP | r2scan+rvv10 (spin) | 500 | Li4Sn1 | 17.816 | 40 | −42.46707 |  | 0.0625 |
| VASP | r2scan+rvv10 (spin) | 600 | Li4Sn1 | 17.816 | 72 | −42.46814 | −0.111 | 0.0509 |
| VASP | r2scan+rvv10 (spin) | 500 | Li14Sn4 | 17.565 | 8 | −161.37037 |  | 0.0787 |
| VASP | r2scan+rvv10 | 600 | Li14Sn4 | 17.580 | 11 | −161.52175 | 0.005 | 0.0243 |
| VASP | r2scan+rvv10 | 600 | Li14Sn4 | 17.580 | 33 | −161.52745 | −0.130 | 0.0593 |
